# A search for non-collinear orders for S2: TiMn2Se4O2

Its self-consistent runs, the preliminary ones and those for corrections included. Energies and band edges depend on the cutoff and k-points, and different programs and functionals share no zero. A gap that is reported also takes in k-points off these meshes
| Program | Functional | Cutoff (eV) | Cell | Å³/atom | k-points | Energy (eV) | Band edges on its mesh (eV) | Pressure (GPa) | Largest force (eV/Å) |
| --- | --- | --- | --- | --- | --- | --- | --- | --- | --- |
| Our DFT code | r2scan+rvv10 (spin) | 420 | Mn4Ti2O4Se8 | 18.002 | 31 | −66722.03991 | 9.8573 10.5069 | −0.698 | 0.1323 |
| Our DFT code | r2scan+rvv10 (spin) | 420 | Mn4Ti2O4Se8 | 18.002 | 22 | −66721.79327 |  | −0.037 | 0.0416 |
| Our DFT code | r2scan+rvv10 (spin) | 420 | Mn4Ti2O4Se8 | 18.002 | 22 | −66721.96557 | 9.9357 10.5311 | −0.491 | 0.1001 |
| Our DFT code | r2scan+rvv10 (spin) | 420 | Mn4Ti2O4Se8 | 18.002 | 31 | −66721.97682 | 9.8499 10.5051 | −0.549 | 0.1285 |
| Our DFT code | r2scan+rvv10 (spin) | 420 | Mn8Ti4O8Se16 | 18.002 | 14 | −133444.02898 | 9.8271 10.5506 | −0.627 | 0.1139 |
| Our DFT code | r2scan+rvv10 (spin) | 420 | Mn8Ti4O8Se16 | 18.002 | 14 | −133443.87096 | 9.7969 10.5298 | −0.431 | 0.0821 |
| Our DFT code | r2scan+rvv10 (spin) | 420 | Mn8Ti4O8Se16 | 18.002 | 14 | −133443.88189 | 9.8720 10.5564 | −0.450 | 0.1705 |
| Our DFT code | r2scan+rvv10 (spin) | 420 | Mn8Ti4O8Se16 | 18.002 | 14 | −133443.87797 | 9.7989 10.5390 | −0.447 | 0.1163 |
| Our DFT code | r2scan+rvv10 (spin) | 420 | Mn4Ti2O4Se8 | 18.002 | 31 | −66721.96075 | 9.9031 10.4756 | −0.495 | 0.1293 |
| Our DFT code | r2scan+rvv10 (spin) | 420 | Mn8Ti4O8Se16 | 18.002 | 14 | −133444.04166 | 9.7665 10.5282 | −0.642 | 0.1339 |
| Our DFT code | r2scan+rvv10 (spin) | 420 | Mn8Ti4O8Se16 | 18.002 | 14 | −133444.00329 | 9.7759 10.5441 | −0.591 | 0.1262 |
| Our DFT code | r2scan+rvv10 (non-collinear) | 420 | Mn8Ti4O8Se16 | 18.002 | 12 | −133443.94765 | 9.7316 10.5286 |  |  |
| Our DFT code | r2scan+rvv10 (non-collinear) | 420 | Mn8Ti4O8Se16 | 18.002 | 12 | −133443.89409 | 9.8164 10.5494 |  |  |
